# A pull to the peak of the stress for Mo: BaReMo5

Its self-consistent runs, the preliminary ones and those for corrections included. Energies and band edges depend on the cutoff and k-points, and different programs and functionals share no zero
| Program | Functional | Cutoff (eV) | Cell | Å³/atom | k-points | Energy (eV) | Pressure (GPa) | Largest force (eV/Å) |
| --- | --- | --- | --- | --- | --- | --- | --- | --- |
| Our DFT code | r2scan+rvv10 | 500 | Mo1 | 15.527 | 195 | −4966.14833 | −0.008 | 0.0000 |
| Our DFT code | r2scan+rvv10 | 500 | Mo1 | 15.534 | 413 | −4966.14957 | −0.000 | 0.0000 |
| Our DFT code | r2scan+rvv10 | 500 | Mo1 | 15.602 | 1765 | −4966.14870 | −1.164 | 0.0000 |
| Our DFT code | r2scan+rvv10 | 500 | Mo1 | 15.824 | 1765 | −4966.14581 | −4.901 | 0.0000 |
| Our DFT code | r2scan+rvv10 | 500 | Mo1 | 15.613 | 1765 | −4966.14870 | −1.353 | 0.0000 |
| Our DFT code | r2scan+rvv10 | 500 | Mo1 | 15.840 | 1765 | −4966.12083 | −4.927 | 0.0000 |
| Our DFT code | r2scan+rvv10 | 500 | Mo1 | 15.847 | 1765 | −4966.12083 | −5.035 | 0.0000 |
| Our DFT code | r2scan+rvv10 | 500 | Mo1 | 16.141 | 1765 | −4966.04153 | −8.760 | 0.0000 |
| Our DFT code | r2scan+rvv10 | 500 | Mo1 | 16.415 | 1765 | −4965.93205 | −11.562 | 0.0000 |
| Our DFT code | r2scan+rvv10 | 500 | Mo1 | 16.359 | 1765 | −4965.93225 | −10.751 | 0.0000 |
| Our DFT code | r2scan+rvv10 | 500 | Mo1 | 16.553 | 1765 | −4965.81779 | −12.267 | 0.0000 |
| Our DFT code | r2scan+rvv10 | 500 | Mo1 | 16.409 | 1765 | −4965.81892 | −10.272 | 0.0000 |
| Our DFT code | r2scan+rvv10 | 500 | Mo1 | 16.391 | 1765 | −4965.81893 | −10.017 | 0.0000 |
| Our DFT code | r2scan+rvv10 | 500 | Mo1 | 16.253 | 1765 | −4965.98924 | −9.850 | 0.0000 |
| Our DFT code | r2scan+rvv10 | 500 | Mo1 | 16.378 | 1765 | −4965.87415 | −10.392 | 0.0000 |
| Our DFT code | r2scan+rvv10 | 500 | Mo1 | 16.306 | 1765 | −4965.96116 | −10.321 | 0.0000 |
